# Excerpts of the DFT runs: Ta4Se3O19

Calculated with VASP (r²SCAN+rVV10).

The nominal charges in Ta4Se3O19 are Ta +5, Se +6 and O -2.

VASP, the last line of OSZICAR for every state that had DFT:
polymorph S1, state S1, 26 atoms: 1 F= -.40558908E+03 E0= -.40558908E+03  d E =-.393611E-53  mag=     2.0000
    E0 / atoms = -405.58908 / 26 = -15.59958 eV
polymorph S2, state S2, 52 atoms: 1 F= -.81084835E+03 E0= -.81084835E+03  d E =-.554359E-22  mag=     4.0000
    E0 / atoms = -810.84835 / 52 = -15.59324 eV
polymorph S3, state S3, 26 atoms: 1 F= -.40541659E+03 E0= -.40541659E+03  d E =-.174580E-35  mag=     2.0000
    E0 / atoms = -405.41659 / 26 = -15.59295 eV
polymorph S5, state S5, 52 atoms: 1 F= -.81064213E+03 E0= -.81064213E+03  d E =-.804160E-12  mag=     4.0000
    E0 / atoms = -810.64213 / 52 = -15.58927 eV
polymorph S11, state S11, 52 atoms: 1 F= -.81019485E+03 E0= -.81019485E+03  d E =-.422792E-20  mag=     4.0000
    E0 / atoms = -810.19485 / 52 = -15.58067 eV
polymorph S10, state S10, 52 atoms: 1 F= -.81018464E+03 E0= -.81018464E+03  d E =-.112665E-32  mag=     4.0000
    E0 / atoms = -810.18464 / 52 = -15.58047 eV
polymorph S19, state S19, 52 atoms: 1 F= -.80998232E+03 E0= -.80998232E+03  d E =-.524796E-16  mag=     4.0000
    E0 / atoms = -809.98232 / 52 = -15.57658 eV
polymorph S28, state S28, 52 atoms: 1 F= -.80989885E+03 E0= -.80989885E+03  d E =-.226583E-72  mag=     4.0000
    E0 / atoms = -809.89885 / 52 = -15.57498 eV
polymorph S38, state S38, 26 atoms: 1 F= -.40490160E+03 E0= -.40490160E+03  d E =-.236292E-13  mag=     2.0000
    E0 / atoms = -404.90160 / 26 = -15.57314 eV
polymorph S4, state S4, 26 atoms: 1 F= -.40489333E+03 E0= -.40489333E+03  d E =-.686900E-17
    E0 / atoms = -404.89333 / 26 = -15.57282 eV
polymorph S6, state S6, 26 atoms: 1 F= -.40481807E+03 E0= -.40481807E+03  d E =-.352980E-16
    E0 / atoms = -404.81807 / 26 = -15.56993 eV
polymorph S88, state S88, 26 atoms: 1 F= -.40433010E+03 E0= -.40433010E+03  d E =-.842426E-14
    E0 / atoms = -404.33010 / 26 = -15.55116 eV
The same for the competing phases that are in no reaction up to 1200 K:
O5Ta2 (Cmmm), 21 atoms: 1 F= -.45587779E+03 E0= -.45587779E+03  d E =-.384828E-35
    E0 / atoms = -455.87779 / 21 = -21.70847 eV

VASP's OSZICAR for state S1:
       N       E                     dE             d eps       ncg     rms          rms(c)
DAV:   1     0.239214272203E+04    0.23921E+04   -0.10736E+05 12792   0.171E+03
DAV:   2    -0.183702979339E+03   -0.25758E+04   -0.23920E+04 20197   0.879E+02
DAV:   3    -0.494844026781E+03   -0.31114E+03   -0.30597E+03 18832   0.279E+02
DAV:   4    -0.510494473575E+03   -0.15650E+02   -0.15544E+02 19952   0.655E+01
DAV:   5    -0.510936434682E+03   -0.44196E+00   -0.44057E+00 20120   0.111E+01
DAV:   6    -0.510952832484E+03   -0.16398E-01   -0.16372E-01 19776   0.225E+00    0.609E+01
DAV:   7    -0.415398178468E+03    0.95555E+02   -0.21580E+01 17880   0.216E+01    0.511E+01
DAV:   8    -0.405955865309E+03    0.94423E+01   -0.83855E+01 19216   0.441E+01    0.405E+01
DAV:   9    -0.419716444041E+03   -0.13761E+02   -0.84380E+01 19032   0.527E+01    0.245E+01
DAV:  10    -0.405073233483E+03    0.14643E+02   -0.36556E+01 19232   0.349E+01    0.854E+00
DAV:  11    -0.405568061872E+03   -0.49483E+00   -0.38518E+00 18496   0.881E+00    0.502E+00
DAV:  12    -0.405639446992E+03   -0.71385E-01   -0.63943E-01 21760   0.432E+00    0.514E+00
DAV:  13    -0.405664559111E+03   -0.25112E-01   -0.57022E-02 19037   0.123E+00    0.534E+00
DAV:  14    -0.405624992506E+03    0.39567E-01   -0.30817E-02 18704   0.131E+00    0.342E+00
DAV:  15    -0.405601854933E+03    0.23138E-01   -0.27265E-02 18965   0.979E-01    0.148E+00
DAV:  16    -0.405593112341E+03    0.87426E-02   -0.13435E-02 19768   0.679E-01    0.176E+00
DAV:  17    -0.405590010231E+03    0.31021E-02   -0.52276E-03 19157   0.416E-01    0.102E+00
DAV:  18    -0.405589701770E+03    0.30846E-03   -0.57176E-04 20080   0.136E-01    0.361E-01
DAV:  19    -0.405589177160E+03    0.52461E-03   -0.89893E-04 18416   0.179E-01    0.203E-01
DAV:  20    -0.405589117434E+03    0.59726E-04   -0.12548E-04 18248   0.637E-02    0.204E-01
DAV:  21    -0.405589081875E+03    0.35558E-04   -0.13735E-04 19320   0.705E-02    0.106E-01
DAV:  22    -0.405589083547E+03   -0.16717E-05   -0.93627E-06  8952   0.193E-02
   1 F= -.40558908E+03 E0= -.40558908E+03  d E =-.393611E-53  mag=     2.0000

VASP's OUTCAR for state S1, positions and forces, with the atoms in the order O O O O O O O O O O O O O O O O O O O Se Se Se Ta Ta Ta Ta:
 POSITION                                       TOTAL-FORCE (eV/Angst)
 -----------------------------------------------------------------------------------
      2.14937      0.93266      1.45684        -0.002729      0.013310     -0.005803
      6.74718      1.23804      0.78004         0.036925      0.007546      0.009122
      7.46848      8.65574      7.78076        -0.003488     -0.002295     -0.007271
      6.66326      7.84068      5.27033         0.009135     -0.000928     -0.007632
      5.21287      4.64808      0.97437         0.031417      0.023912      0.017525
      2.23637      3.45951      4.34871         0.010502      0.009945     -0.001503
      1.66198      2.59765      6.78191        -0.005105     -0.008763     -0.000485
      5.96230      2.62778      5.60169         0.006011     -0.003441      0.005788
      8.91156      6.23413      4.91375         0.002739      0.003784     -0.000535
      2.74939      7.31478      7.50211        -0.009502     -0.004619      0.011255
      7.58580      6.63335      2.60508        -0.004679     -0.000896      0.000595
      3.61934      4.85626      6.36549         0.001923      0.002798     -0.000839
      5.97920      2.57782      3.03157        -0.006162     -0.001901     -0.004282
      4.29715      2.36727      0.98423         0.000270      0.002627     -0.002394
      6.79216      4.71421      4.36288         0.009304      0.001847      0.008052
      4.58553      5.55796      6.17863        -0.001416     -0.005983     -0.002802
      7.32562      5.93497      7.24833        -0.002843      0.002016     -0.001563
      3.04431      5.44135      2.41888         0.001913      0.003809      0.000022
      7.84128      3.96029      1.94992         0.006467     -0.007533      0.004021
      5.50228      3.60627      4.28422        -0.009228      0.004916     -0.001204
      1.89403      2.00351      5.22973        -0.006001     -0.012373     -0.000157
      3.77838      0.82648      1.20851         0.004657     -0.000914      0.000582
      6.37006      3.11094      1.08254        -0.040525     -0.004511     -0.015557
      3.78564      5.94737      0.70152        -0.031426     -0.022923     -0.004874
      8.56559      5.00170      3.38866        -0.000479      0.004422      0.000300
      8.29653      7.27238      6.32835         0.002322     -0.003850     -0.000363
 -----------------------------------------------------------------------------------
    total drift:                                0.002999      0.002437      0.002258
